# A search for the first reaction for S64: NaLi6Cr8CuO28

Its self-consistent runs, the preliminary ones and those for corrections included. Energies and band edges depend on the cutoff and k-points, and different programs and functionals share no zero
| Program | Functional | Cutoff (eV) | Cell | Å³/atom | k-points | Energy (eV) | Pressure (GPa) | Largest force (eV/Å) |
| --- | --- | --- | --- | --- | --- | --- | --- | --- |
| VASP | r2scan+rvv10 (spin) | 500 | Cr2O4 | 9.446 | 15 | −69.44684 |  | 0.5802 |
| VASP | r2scan+rvv10 (spin) | 600 | Cr2O4 | 9.347 | 24 | −69.55404 | 0.159 | 0.0104 |
| VASP | r2scan+rvv10 | 500 | Cr2O4 | 9.347 | 36 | −67.06453 |  | 0.4733 |
| VASP | r2scan+rvv10 (spin) | 500 | Cr2O4 | 9.347 | 36 | −69.50842 |  | 0.0402 |
| VASP | r2scan+rvv10 (spin) | 500 | Cr2O4 | 9.347 | 36 | −69.07031 |  | 0.0189 |
| VASP | r2scan+rvv10 (spin) | 500 | Cr4O8 | 9.347 | 27 | −138.33828 |  | 0.5509 |
| VASP | r2scan+rvv10 (spin) | 500 | Cr2O4 | 9.347 | 36 | −69.50250 |  | 0.0164 |
| VASP | r2scan+rvv10 (spin) | 500 | Cr4O8 | 9.347 | 28 | −138.38355 |  | 0.1858 |
| VASP | r2scan+rvv10 (spin) | 500 | Cr4O8 | 9.347 | 20 | −138.32255 |  | 0.5496 |
| VASP | r2scan+rvv10 (spin) | 500 | Cr2O4 | 10.667 | 33 | −68.79815 |  | 0.2760 |
| VASP | r2scan+rvv10 (spin) | 500 | Cr2O4 | 10.667 | 33 | −68.33418 |  | 0.6252 |
| VASP | r2scan+rvv10 (spin) | 500 | Cr4O8 | 10.667 | 18 | −136.88034 |  | 0.5671 |
| VASP | r2scan+rvv10 (spin) | 600 | Cr4O8 | 9.329 | 15 | −138.52762 | 0.012 | 0.0085 |
| VASP | r2scan+rvv10 (spin) | 600 | Cr2O4 | 9.347 | 90 | −69.55144 | 0.165 | 0.0389 |
| VASP | r2scan+rvv10 (spin) | 600 | Cr4O8 | 9.329 | 50 | −138.52613 | 0.019 | 0.0126 |
| VASP | r2scan+rvv10 (spin) | 500 | Cr2Cu2O8 | 11.784 | 12 | −117.66604 |  | 0.3391 |
| VASP | r2scan+rvv10 (spin) | 600 | Cr2Cu2O8 | 11.363 | 18 | −117.73341 | −0.039 | 0.0259 |
| VASP | r2scan+rvv10 | 500 | Cr2Cu2O8 | 11.363 | 32 | −117.34737 |  | 0.2234 |
| VASP | r2scan+rvv10 (spin) | 500 | Cr2Cu2O8 | 11.363 | 32 | −117.71003 |  | 0.0407 |
| VASP | r2scan+rvv10 (spin) | 500 | Cr2Cu2O8 | 11.363 | 32 | −117.71237 |  | 0.3214 |
| VASP | r2scan+rvv10 (spin) | 500 | Cr2Cu2O8 | 11.363 | 32 | −117.71005 |  | 0.0414 |
| VASP | r2scan+rvv10 (spin) | 500 | Cr4Cu4O16 | 11.363 | 22 | −235.30461 |  | 0.0439 |
| VASP | r2scan+rvv10 (spin) | 500 | Cr2Cu2O8 | 12.967 | 24 | −116.40309 |  | 2.3623 |
| VASP | r2scan+rvv10 (spin) | 500 | Cr2Cu2O8 | 12.967 | 24 | −116.38290 |  | 2.1810 |
| VASP | r2scan+rvv10 (spin) | 500 | Cr2Cu2O8 | 12.967 | 24 | −116.40309 |  | 2.3639 |
| VASP | r2scan+rvv10 (spin) | 600 | Cr2Cu2O8 | 11.459 | 12 | −117.76580 | −0.053 | 0.0131 |
| VASP | r2scan+rvv10 (spin) | 600 | Cr2Cu2O8 | 11.459 | 32 | −117.76660 | −0.052 | 0.0125 |
| VASP | r2scan+rvv10 (spin) | 500 | Li12Cr6O24 | 12.686 | 6 | −376.55253 |  | 0.2661 |
| VASP | r2scan+rvv10 | 600 | Li12Cr6O24 | 12.293 | 4 | −376.80298 | 0.001 | 0.0077 |
| VASP | r2scan+rvv10 | 600 | Li12Cr6O24 | 12.293 | 12 | −376.80164 | −0.055 | 0.0204 |
| VASP | r2scan+rvv10 (spin) | 500 | Li8Cr8O28 | 12.017 | 6 | −413.57593 |  | 0.5898 |
| VASP | r2scan+rvv10 | 600 | Li8Cr8O28 | 11.197 | 4 | −414.15874 | −0.019 | 0.0289 |
| VASP | r2scan+rvv10 | 600 | Li8Cr8O28 | 11.197 | 17 | −414.15630 | −0.060 | 0.0321 |
| VASP | r2scan+rvv10 (spin) | 500 | Na8Cr8O28 | 14.284 | 7 | −406.46930 |  | 0.4384 |
| VASP | r2scan+rvv10 | 600 | Na8Cr8O28 | 13.567 | 6 | −406.82836 | 0.008 | 0.0196 |
| VASP | r2scan+rvv10 | 600 | Na8Cr8O28 | 13.567 | 19 | −406.82998 | 0.039 | 0.0199 |
| VASP | r2scan+rvv10 (spin) | 500 | Cr2O4 | 9.441 | 15 | −69.49959 |  | 0.0066 |
| VASP | r2scan+rvv10 (spin) | 600 | Cr2O4 | 9.351 | 24 | −69.55397 | 0.070 | 0.0089 |
| VASP | r2scan+rvv10 | 500 | Cr2O4 | 9.351 | 36 | −67.06224 |  | 0.4784 |
| VASP | r2scan+rvv10 (spin) | 500 | Cr2O4 | 9.351 | 36 | −69.50834 |  | 0.0333 |
| VASP | r2scan+rvv10 (spin) | 500 | Cr2O4 | 9.351 | 36 | −69.07006 |  | 0.0233 |
| VASP | r2scan+rvv10 (spin) | 500 | Cr4O8 | 9.351 | 18 | −138.33702 |  | 0.5544 |
| VASP | r2scan+rvv10 (spin) | 500 | Cr2O4 | 9.351 | 36 | −69.50260 |  | 0.0087 |
| VASP | r2scan+rvv10 (spin) | 500 | Cr4O8 | 9.351 | 28 | −138.38333 |  | 0.1787 |
| VASP | r2scan+rvv10 (spin) | 500 | Cr4O8 | 9.351 | 20 | −138.32241 |  | 0.5362 |
| VASP | r2scan+rvv10 (spin) | 500 | Cr2O4 | 10.671 | 33 | −68.79477 |  | 0.2730 |
| VASP | r2scan+rvv10 (spin) | 500 | Cr2O4 | 10.671 | 33 | −68.33126 |  | 0.6328 |
| VASP | r2scan+rvv10 (spin) | 500 | Cr4O8 | 10.671 | 18 | −136.87305 |  | 0.5643 |
| VASP | r2scan+rvv10 (spin) | 600 | Cr2O4 | 9.351 | 90 | −69.55148 | 0.059 | 0.0321 |
| VASP | r2scan+rvv10 (spin) | 500 | Li4Cr4O14 | 13.058 | 9 | −206.85701 |  | 0.4272 |
| VASP | r2scan+rvv10 | 600 | Li4Cr4O14 | 12.621 | 6 | −207.03394 | −0.110 | 0.0251 |
| VASP | r2scan+rvv10 | 600 | Li4Cr4O14 | 12.621 | 24 | −207.03532 | −0.237 | 0.0273 |
| VASP | r2scan+rvv10 (spin) | 500 | Na4Cr4O14 | 14.420 | 14 | −203.07774 |  | 0.5308 |
| VASP | r2scan+rvv10 | 600 | Na4Cr4O14 | 13.364 | 7 | −203.35813 | −0.019 | 0.0157 |
| VASP | r2scan+rvv10 | 600 | Na4Cr4O14 | 13.364 | 38 | −203.35886 | −0.043 | 0.0163 |
| VASP | r2scan+rvv10 | 600 | C1O2 | 650.000 | 1 | −25.19197 | −0.000 | 0.0064 |
| VASP | r2scan+rvv10 | 600 | C1O2 | 650.000 | 1 | −25.19196 | −0.000 | 0.0066 |
| VASP | r2scan+rvv10 (spin) | 500 | C4O8 | 17.268 | 4 | −101.83379 |  | 0.3835 |
| VASP | r2scan+rvv10 | 600 | C4O8 | 13.412 | 4 | −102.13509 | −0.075 | 0.0238 |
| VASP | r2scan+rvv10 | 600 | C4O8 | 13.446 | 4 | −102.13466 | −0.008 | 0.0006 |
| VASP | r2scan+rvv10 | 600 | C4O8 | 13.446 | 15 | −102.13500 | −0.185 | 0.0004 |
| VASP | r2scan+rvv10 (spin) | 500 | C4O8 | 14.733 | 6 | −102.00402 |  | 0.3249 |
| VASP | r2scan+rvv10 | 600 | C4O8 | 13.441 | 4 | −102.13432 | −0.039 | 0.0099 |
| VASP | r2scan+rvv10 | 600 | C4O8 | 13.441 | 15 | −102.13514 | −0.208 | 0.0097 |
| VASP | r2scan+rvv10 (spin) | 500 | C2O4 | 14.759 | 18 | −50.96311 |  | 0.3321 |
| VASP | r2scan+rvv10 | 600 | C2O4 | 13.429 | 15 | −51.01568 | −0.078 | 0.0307 |
| VASP | r2scan+rvv10 | 600 | C2O4 | 13.429 | 60 | −51.01582 | −0.233 | 0.0301 |
| VASP | r2scan+rvv10 (spin) | 500 | Li1Cr1C2O6 | 8.978 | 14 | −94.04964 |  | 0.2491 |
| VASP | r2scan+rvv10 (spin) | 600 | Li1Cr1C2O6 | 8.847 | 10 | −94.10870 | 0.095 | 0.0116 |
| VASP | r2scan+rvv10 | 500 | Li1Cr1C2O6 | 8.847 | 14 | −91.06236 |  | 0.4256 |
| VASP | r2scan+rvv10 (spin) | 500 | Li1Cr1C2O6 | 8.847 | 14 | −94.06485 |  | 0.0413 |
| VASP | r2scan+rvv10 (spin) | 500 | Li2Cr2C4O12 | 8.847 | 20 | −188.12936 |  | 0.0404 |
| VASP | r2scan+rvv10 (spin) | 600 | Li1Cr1C2O6 | 8.847 | 43 | −94.10840 | 0.090 | 0.0127 |
| VASP | r2scan+rvv10 (spin) | 500 | Li8Cr16O52 | 15.554 | 3 | −735.53833 |  | 0.7368 |
| VASP | r2scan+rvv10 | 600 | Li8Cr16O52 | 13.789 | 3 | −736.87889 | −0.013 | 0.0173 |
| VASP | r2scan+rvv10 | 600 | Li8Cr16O52 | 13.789 | 10 | −736.87992 | −0.011 | 0.0174 |
| VASP | r2scan+rvv10 (spin) | 500 | Na1Cr1C2O6 | 10.144 | 14 | −93.09549 |  | 0.2187 |
| VASP | r2scan+rvv10 (spin) | 600 | Na1Cr1C2O6 | 9.899 | 8 | −93.15659 | 0.192 | 0.0135 |
| VASP | r2scan+rvv10 | 500 | Na1Cr1C2O6 | 9.899 | 14 | −90.10889 |  | 0.4715 |
| VASP | r2scan+rvv10 (spin) | 500 | Na1Cr1C2O6 | 9.899 | 14 | −93.11472 |  | 0.0310 |
| VASP | r2scan+rvv10 (spin) | 500 | Na2Cr2C4O12 | 9.899 | 20 | −186.22172 |  | 0.0340 |
| VASP | r2scan+rvv10 (spin) | 600 | Na1Cr1C2O6 | 9.899 | 36 | −93.15759 | 0.193 | 0.0110 |
